# Charges and bonding: Sr5Ge2Cl2, polymorph S9

Calculated with VASP (r²SCAN+rVV10, r²SCAN and HSE06).

The nominal charges in Sr5Ge2Cl2 are Sr +2, Ge -4 and Cl -1.

Charges and bonding of Sr5Ge2Cl2 in polymorph S9
Structure: S9 (P1), 54 atoms
Method: Bader basins of the density in r²SCAN with rVV10, by critic2

Bader charges (e) and basin volumes (Å³), as each element's mean (± is the change with lighter settings and to HSE06, and at least 0.01)
Sr: +1.34 ± 0.01, nominal charge +2, volume 22.1, sites from +1.31 to +1.41
Ge: -2.42 ± 0.03, nominal charge -4, volume 52.3
Cl: -0.92 ± 0.01, nominal charge -1, volume 32.2
Nominal charges are assumed with the formula, for every polymorph alike, and need not be this structure's oxidation states

Hirshfeld charges (e), as each element's mean
Sr +0.18, Ge -0.38, Cl -0.06

Least density on the line between neighbours (e/Å³), as a mean, with their mean distance and the ELF there
Sr–Ge: 0.13 at 3.30 Å, ELF 0.16
Sr–Cl: 0.11 at 3.13 Å, ELF 0.05
Sr–Sr: 0.04 at 3.97 Å, ELF 0.06

Range of the smooth density's electrostatic energy at the nuclei, among each element's sites (eV; not core levels: no exchange, correlation or one-centre terms)
Sr 0.79, Ge 0.07, Cl 0.16

Wall time and hardware
Rough PBE steps, only to start the orbitals (for the charges), in VASP at 600 eV, 54 atoms of S9 (P1), 4 k-points, 328 bands: 521 s on 16 CPU cores (AMD EPYC)
r²SCAN+rVV10, self-consistent (for the charges), in VASP at 600 eV, 54 atoms of S9 (P1), 4 k-points, 328 bands: 838 s on 16 CPU cores (AMD EPYC)
r²SCAN+rVV10, ELF of converged orbitals (for the charges), in VASP at 600 eV, 54 atoms of S9 (P1), 4 k-points, 328 bands: 25 s on 16 CPU cores (AMD EPYC)
Rough PBE steps, only to start the orbitals (for the charges' error bars), in VASP at 500 eV, 54 atoms of S9 (P1), 4 k-points, 326 bands: 176 s on 16 CPU cores (AMD EPYC)
r²SCAN, self-consistent (for the charges' error bars), in VASP at 500 eV, 54 atoms of S9 (P1), 4 k-points, 326 bands: 315 s on 16 CPU cores (AMD EPYC)
HSE06, self-consistent from converged r²SCAN orbitals (for the charges' error bars), in VASP at 500 eV, 54 atoms of S9 (P1), 4 k-points, 336 bands: 8244 s on 16 CPU cores (AMD EPYC)
Bader basins in critic2, 54 atoms of S9 (P1), grid 108×144×360: 28.0 s with 16 CPU threads (AMD EPYC)
Hirshfeld charges in critic2, 54 atoms of S9 (P1), grid 108×144×360: 46.9 s with 16 CPU threads (AMD EPYC)
